# Thermal conductivity of the lattice: BaTi12Zn4, polymorph S112

The DFT runs are in VASP (r²SCAN+rVV10).

BaTi12Zn4 is treated as an alloy, with no charges.

Thermal conductivity of the lattice of polymorph S112, from three-phonon and isotope scattering in the learned potential (phono3py, relaxation times, with the terms between branches)
| T (K) | Mean over directions (W/(m K)) | Share from coherence between branches |
| --- | --- | --- |
| 100 | 7.34 | 7% |
| 200 | 4.70 | 15% |
| 300 | 3.54 | 21% |
| 600 | 2.18 | 33% |
| 900 | 1.68 | 41% |

At 300 K, in W/(m K)
| Mean | Error bar | Along a | Along b | Along c | Mean with 30 nm grains |
| --- | --- | --- | --- | --- | --- |
| 3.5 | ±0.7 | 5.17 | 5.17 | 0.261 | 2.98 |

Sources of the error bar of S112, added in quadrature
| Source | Arithmetic | Change (W/(m K)) |
| --- | --- | --- |
| Mesh, carried on to an endless one | (3.537 − 3.526)/(∛(162/98) − 1) | 0.060 |
| Range of the constants | 4.058 − 3.526 | 0.532 |
| The potential against DFT, in the particle part | 2.801 × (1.00²/1.05^3.5 − 1) | −0.440 |
| The potential against DFT, in the coherence | 0.735 × (1/√1.05 − 1) | −0.018 |

The conductivity of S112 by mesh, at 300 K in W/(m K)
| Run | Wave vectors | Of those, on the line through Γ along the cell's longest repeat | Along that repeat | Along a | Along b | Along c | Mean | Largest share of the particle part in one mode and its images |
| --- | --- | --- | --- | --- | --- | --- | --- | --- |
| Main | 162 | 2 | 0.261 | 5.17 | 5.17 | 0.261 | 3.54 | 2% |
| Second run | 216 | 6 | 1.51 | 4.84 | 4.84 | 1.51 | 3.73 | 9% |

Diffusivity κ/C and effusivity √(κC) of S112, from the mean conductivity and the harmonic heat capacity
| T (K) | κ (W/(m K)) | C (MJ/(m³ K)) | Diffusivity (mm²/s) | Effusivity (W √s/(m² K)) |
| --- | --- | --- | --- | --- |
| 100 | 7.34 | 1.34 | 5.48 | 3130 |
| 300 | 3.54 | 2.05 | 1.73 | 2690 |
| 600 | 2.18 | 2.14 | 1.02 | 2160 |

The modes of S112 at 300 K, with medians weighted by the heat carried as particles
| Median frequency (THz) | Speed (km/s) | Lifetime (ps) | Mean free path (nm) |
| --- | --- | --- | --- |
| 4.3 | 1.71 | 3.4 | 5.8 |

Anharmonicity of S112
| T (K) | Width ÷ frequency, capped at 100%, mean by heat capacity | Heat capacity in overdamped modes | Anharmonic share of the rms force |
| --- | --- | --- | --- |
| 100 | 0.4% | 0.0% | 13% |
| 300 | 1.4% | 0.0% | 20% |
| 600 | 2.7% | 0.0% | 27% |

The potential's forces over r²SCAN+rVV10's, in a shaken cell of S112
| Part | Ratio | Rms miss |
| --- | --- | --- |
| Harmonic | 1.05 | 7% |
| Anharmonic | 1.00 | 23% |

Limits and warnings
The bar is the mean's alone, and covers the mesh and the range of the third-order constants, and the potential's difference from DFT. It doesn't cover the harmonic supercell's size, four-phonon scattering, the shift of frequencies with temperature or defects, which may matter more.

In S112 a shorter range for the third-order constants changes the value by 15%, so it isn't converged in that range.
This is the lattice's part alone. If it is a metal, as in the DFT that relaxed it, the electrons carry heat too and scatter the phonons, and both are left out.
The values are for a perfect crystal, and assume that the phase survives at each temperature.

Wall time and hardware
The test of anharmonicity, the third-order constants and phono3py's three runs, in the learned potential, for S112 (34 atoms in the cell): 1,091 s on one H100 and 20 CPU cores, both shared with up to five other calculations.
Three self-consistent points with forces in r²SCAN+rVV10 (VASP, without symmetry), for S112 (34 atoms in the cell): 82 min on 60 CPU cores.


Further known sources of error: the mesh of k-points or wave vectors.
